# The insertion of one atom for S1: Se4Si3Cl4

Its self-consistent runs, the preliminary ones and those for corrections included. Energies and band edges depend on the cutoff and k-points, and different programs and functionals share no zero
| Program | Functional | Cutoff (eV) | Cell | Å³/atom | k-points | Energy (eV) | Pressure (GPa) | Largest force (eV/Å) |
| --- | --- | --- | --- | --- | --- | --- | --- | --- |
| VASP | r2scan+rvv10 | 600 | Si6Se8Cl8Li1 | 26.423 | 4 | −236.23507 | 0.664 | 0.4763 |
| VASP | r2scan+rvv10 (spin) | 600 | Si6Se8Cl8Li1 | 26.423 | 4 | −236.24095 | 0.672 | 0.5015 |
| VASP | r2scan+rvv10 (spin) | 600 | Si6Se8Cl8Li1 | 26.423 | 4 | −236.24095 | 0.672 | 0.5012 |
| VASP | r2scan+rvv10 | 600 | Si6Se8Cl8Li1 | 27.169 | 4 | −236.65199 | −0.002 | 0.0277 |
| VASP | r2scan+rvv10 | 600 | Si6Se8Cl8Li1 | 26.498 | 4 | −236.21635 | 0.663 | 0.4996 |
| VASP | r2scan+rvv10 (spin) | 600 | Si6Se8Cl8Li1 | 26.498 | 4 | −236.22236 | 0.668 | 0.5264 |
| VASP | r2scan+rvv10 (spin) | 600 | Si6Se8Cl8Li1 | 26.498 | 4 | −236.22235 | 0.669 | 0.5260 |
| VASP | r2scan+rvv10 | 600 | Si6Se8Cl8Li1 | 27.150 | 4 | −236.64916 | 0.000 | 0.0332 |
| VASP | r2scan+rvv10 | 600 | Si6Se8Cl8Li1 | 27.171 | 4 | −236.65223 | 0.000 | 0.0199 |
| VASP | r2scan+rvv10 | 600 | Si6Se8Cl8Li1 | 27.171 | 10 | −236.46973 | 0.070 | 0.2458 |
| VASP | r2scan+rvv10 | 600 | Si6Se8Cl8 | 27.634 | 4 | −232.15637 | −0.000 | 0.0120 |
| VASP | r2scan+rvv10 | 600 | Si6Se8Cl8 | 27.634 | 10 | −232.17693 | 0.029 | 0.0216 |
| VASP | r2scan+rvv10 | 600 | Si6Se8Cl8Li1 | 27.171 | 10 | −236.46973 | 0.070 | 0.2456 |
| VASP | r2scan+rvv10 (spin) | 500 | Li1Cl1 | 16.998 | 10 | −14.03082 |  | 0.0000 |
| VASP | r2scan+rvv10 | 600 | Li1Cl1 | 16.451 | 10 | −14.03993 | −0.006 | 0.0000 |
| VASP | r2scan+rvv10 | 600 | Li1Cl1 | 16.451 | 35 | −14.04104 | 0.012 | 0.0000 |
| VASP | r2scan+rvv10 (spin) | 500 | Si4Cl16 | 35.023 | 6 | −155.75667 |  | 0.0757 |
| VASP | r2scan+rvv10 | 600 | Si4Cl16 | 27.500 | 4 | −156.29108 | −0.043 | 0.0115 |
| VASP | r2scan+rvv10 | 600 | Si4Cl16 | 27.277 | 5 | −156.29468 | 0.009 | 0.0015 |
| VASP | r2scan+rvv10 | 600 | Si4Cl16 | 27.277 | 15 | −156.29579 | 0.082 | 0.0023 |
| VASP | r2scan+rvv10 (spin) | 500 | Si4Se8 | 28.550 | 8 | −154.07810 |  | 0.0555 |
| VASP | r2scan+rvv10 | 600 | Si4Se8 | 26.766 | 6 | −154.13679 | 0.024 | 0.0062 |
| VASP | r2scan+rvv10 | 600 | Si4Se8 | 26.777 | 6 | −154.13682 | −0.002 | 0.0020 |
| VASP | r2scan+rvv10 | 600 | Si4Se8 | 26.777 | 24 | −154.15522 | 0.006 | 0.0140 |
| VASP | r2scan+rvv10 (spin) | 500 | Si2Se4 | 31.674 | 8 | −76.92326 |  | 0.0597 |
| VASP | r2scan+rvv10 | 600 | Si2Se4 | 28.003 | 8 | −76.99636 | 0.027 | 0.0018 |
| VASP | r2scan+rvv10 | 600 | Si2Se4 | 28.027 | 8 | −76.99661 | 0.007 | 0.0023 |
| VASP | r2scan+rvv10 | 600 | Si2Se4 | 28.027 | 27 | −76.99295 | 0.039 | 0.0080 |

Further known sources of error: forms, sites, paths or phases that the search missed.
